# Thermal expansion and heat capacity: Fe5Pd4O2F14, polymorph S8

The nominal charges in Fe5Pd4O2F14 are Fe +2, Pd +2, O -2 and F -1.

Thermal expansion and heat capacity of polymorph S8, from harmonic phonons in the learned potential
| At 300 K | Value | Error bar | The bar covers |
| --- | --- | --- | --- |
| Volume expansion, first order (10⁻⁶/K) | 49.2 | ±8.0 | supercell, mesh and strain; the two theories |
| Volume expansion, quasi-harmonic over volume (10⁻⁶/K) | 57.2 | ±8.1 | the two theories; the fit's range |
| Grüneisen parameter, αBV/Cv | 0.56 | ±0.09 | supercell, mesh and strain; the two theories |
| Cp (J/(K mol of atoms)) | 21.01 | ±0.06 | supercell, mesh and strain; the expansion's bar |
| Vibrational entropy (J/(K mol of atoms)) | 24.61 | ±0.01 | supercell, mesh and strain |
| Static bulk modulus (GPa) | 27.7 | ±0.1 | supercell, mesh and strain |
| Bulk modulus, quasi-harmonic over volume (GPa) | 25.2 | ±0.3 | the fit's range |
| Cp (J/(g K)) | 0.524 | ±0.002 | supercell, mesh and strain; the expansion's bar |
| Debye temperature of the hot limit, from the mean square frequency (K) | 612 | not calculated | nothing |

Linear expansion of S8 at 300 K, to first order (10⁻⁶/K)
| Run | Along a | Along b | Along c | Least principal value | Middle | Greatest |
| --- | --- | --- | --- | --- | --- | --- |
| Main | 5.7 | 14.9 | 23.1 | 5.4 | 18.6 | 25.3 |
| Repeated with other settings | 5.8 | 14.9 | 23.0 | 5.4 | 18.2 | 25.7 |

Against temperature
| T (K) | Volume expansion, first order (10⁻⁶/K) | Volume expansion, quasi-harmonic over volume (10⁻⁶/K) | Cp, first order (J/(g K)) | Bulk modulus, quasi-harmonic over volume (GPa) |
| --- | --- | --- | --- | --- |
| 100 | 27.0 | 30.1 | 0.261 | 26.7 |
| 200 | 43.6 | 49.0 | 0.441 | 26.0 |
| 300 | 49.2 | 57.2 | 0.524 | 25.2 |
| 400 | 51.6 | 62.4 | 0.565 | 24.4 |
| 600 | 53.5 | 70.9 | 0.602 | 22.6 |
| 900 | 54.4 | none | 0.624 | none |

Sources of the error bar on the first-order volume expansion of S8, added in quadrature
| Source | Arithmetic | Change (10⁻⁶/K) |
| --- | --- | --- |
| supercell, mesh and strain | 49.21 − 49.24 | −0.03 |
| the two theories | 57.20 − 49.24 | 7.96 |

Limits and warnings
No bar covers anharmonicity beyond the quasi-harmonic level or the functional's error.
For these phonons DFT's structure of S8 was relaxed afresh in the learned potential, which changed it by 1.5% in volume and up to 0.91 Å in an atom's place. The phonons are those of the result, which can differ from the search's structure too.
The potential has no spins, so magnetic order, its heat capacity and its coupling to the lattice are left out.
For Fe in S8 41% of the rms force isn't harmonic at 600 K, so that element's motion is rough from there.
No separate long-range electric term is added to the phonons, so the splitting of longitudinal from transverse optical modes is missing at Γ and rough near it.
Values above room temperature assume that the phase survives. The electrons' heat capacity is left out.

Wall time and hardware
The relaxation and the phonons at rest, under strain and at each volume, with their tests, in the learned potential, for S8 (50 atoms in the cell): 338 s on one H100 and 20 CPU cores, both shared with up to five other calculations.


Relaxed in the learned potential, S8 has the same structure as S7, with no atom over 0.01 Å from its counterpart. So these values
  are that one structure's, and can't tell those polymorphs apart.

The route over volume fits a parabola to the phonons' free energy and entropy. On the same volumes, other polynomials give:
| T (K) | Fit | Volume expansion (10⁻⁶/K) | Bulk modulus (GPa) |
| --- | --- | --- | --- |
| 600 | Parabola, as above | 70.9 | 22.6 |
| 600 | Cubic | 83.6 | 19.8 |
| 600 | Quartic | 83.1 | 19.9 |
So these quasi-harmonic values hang on the fit's order, which no bar covers. The higher orders also follow the noise more, so they
  don't replace the parabola's.